# Thermal expansion and heat capacity: RbMgAuBr4, polymorph S1

The nominal charges in RbMgAuBr4 are Rb +1, Mg +2, Au +1 and Br -1.

Thermal expansion and heat capacity of polymorph S1, from harmonic phonons in the learned potential
| At 300 K | Value | Error bar | The bar covers |
| --- | --- | --- | --- |
| Volume expansion, first order (10⁻⁶/K) | 99.3 | ±7.8 | supercell, mesh and strain; the two theories |
| Volume expansion, quasi-harmonic over volume (10⁻⁶/K) | 106.9 | ±7.7 | the two theories; the fit's range |
| Grüneisen parameter, αBV/Cv | 1.38 | ±0.11 | supercell, mesh and strain; the two theories |
| Cp (J/(K mol of atoms)) | 25.13 | ±0.16 | supercell, mesh and strain; the expansion's bar |
| Vibrational entropy (J/(K mol of atoms)) | 46.93 | ±0.04 | supercell, mesh and strain |
| Static bulk modulus (GPa) | 18.7 | ±0.1 | supercell, mesh and strain |
| Bulk modulus, quasi-harmonic over volume (GPa) | 15.9 | ±0.1 | the fit's range |
| Cp (J/(g K)) | 0.281 | ±0.002 | supercell, mesh and strain; the expansion's bar |
| Debye temperature of the hot limit, from the mean square frequency (K) | 251 | not calculated | nothing |

Linear expansion of S1 at 300 K, to first order (10⁻⁶/K)
| Run | Along a | Along b | Along c | Least principal value | Middle | Greatest |
| --- | --- | --- | --- | --- | --- | --- |
| Main | 31.5 | 32.5 | 37.7 | 27.8 | 32.5 | 39.0 |
| Repeated with other settings | 35.7 | 31.5 | 33.5 | 27.0 | 31.5 | 39.0 |

Against temperature
| T (K) | Volume expansion, first order (10⁻⁶/K) | Volume expansion, quasi-harmonic over volume (10⁻⁶/K) | Cp, first order (J/(g K)) | Bulk modulus, quasi-harmonic over volume (GPa) |
| --- | --- | --- | --- | --- |
| 100 | 87.0 | 86.9 | 0.222 | 17.7 |
| 200 | 97.0 | 100.5 | 0.266 | 16.8 |
| 300 | 99.3 | 106.9 | 0.281 | 15.9 |
| 400 | 100.2 | 112.0 | 0.289 | 15.0 |

Sources of the error bar on the first-order volume expansion of S1, added in quadrature
| Source | Arithmetic | Change (10⁻⁶/K) |
| --- | --- | --- |
| supercell, mesh and strain | 97.50 − 99.30 | −1.80 |
| the two theories | 106.87 − 99.30 | 7.57 |

Limits and warnings
No bar covers anharmonicity beyond the quasi-harmonic level or the functional's error.
In S1 48% of the rms force at 600 K isn't harmonic, so its values at that temperature and above are rough.
For Rb in S1 42% of the rms force isn't harmonic at 300 K, so that element's motion is rough from there.
No separate long-range electric term is added to the phonons, so the splitting of longitudinal from transverse optical modes is missing at Γ and rough near it.
Values above room temperature assume that the phase survives.

Wall time and hardware
The relaxation and the phonons at rest, under strain and at each volume, with their tests, in the learned potential, for S1 (28 atoms in the cell): 24 s on one H100 and 20 CPU cores, both shared with up to five other calculations.
